# Searches of neighbouring compositions: BaTi12Zn4

DFT here is VASP in r²SCAN+rVV10. “The potential” is a learned interatomic potential.

Ti3Zn, as DFT relaxed it:
P4/mmm; a 2.997, b 2.997, c 21.723, α 90.0, β 90.0, γ 90.0
Ti 2h 0.500 0.500 0.090
Ti 2g 0.000 0.000 0.335
Ti 2h 0.500 0.500 0.580
Ti 2g 0.000 0.000 0.823
Ti 1a 0.000 0.000 0.000
Zn 2h 0.500 0.500 0.256
Zn 1b 0.000 0.000 0.500
Ti has 12 neighbours at 2.73–3.00 Å; Zn has 8 neighbours at 2.73–2.74 Å.

The relaxation of Ti3Zn on the coarser k-mesh, printed by the script:
step   energy/eV  volume/Å³  force/(eV/Å)  pressure/GPa  cycles
   1  -160.87537    199.746        0.0505        -2.686      41
   2  -160.92016    194.511        0.0407         0.447      20
   3   -160.9237    195.049        0.0144         0.088      16
   4  -160.93017     195.49         0.032        -0.294      20
   5  -160.92895    195.161        0.0095        -0.021      18
   6  -160.92768    195.117        0.0445        -0.071      19
   7  -160.93065    195.133        0.0058        -0.011      19

VASP's OSZICAR for Ti3Zn, on the final 11×11×2 k-mesh:
       N       E                     dE             d eps       ncg     rms          rms(c)
DAV:   1    -0.268815016971E+03   -0.26882E+03   -0.17686E+02 14408   0.113E+02    0.487E+01
DAV:   2    -0.248030850413E+04   -0.22115E+04   -0.19779E+04 14672   0.606E+02    0.210E+02
DAV:   3    -0.561784784741E+02    0.24241E+04   -0.77821E+03 10520   0.151E+03    0.101E+02
DAV:   4     0.415272108936E+02    0.97706E+02   -0.36521E+03 14648   0.531E+02    0.491E+01
DAV:   5    -0.816331782318E+02   -0.12316E+03   -0.21761E+03 14816   0.401E+02    0.239E+01
DAV:   6    -0.134198399031E+03   -0.52565E+02   -0.51705E+02 15176   0.174E+02    0.122E+01
DAV:   7    -0.154944919397E+03   -0.20747E+02   -0.16120E+02 14864   0.982E+01    0.997E+00
DAV:   8    -0.160208099124E+03   -0.52632E+01   -0.46254E+01 15040   0.467E+01    0.904E+00
DAV:   9    -0.161922672359E+03   -0.17146E+01   -0.18332E+01 15008   0.265E+01    0.849E+00
DAV:  10    -0.164004699754E+03   -0.20820E+01   -0.97042E+00 13640   0.190E+01    0.103E+01
DAV:  11    -0.167958870866E+03   -0.39542E+01   -0.98283E+00 13632   0.169E+01    0.143E+01
DAV:  12    -0.164723878922E+03    0.32350E+01   -0.27407E+00 14928   0.991E+00    0.116E+01
DAV:  13    -0.163525229410E+03    0.11986E+01   -0.11478E+00 14288   0.598E+00    0.981E+00
DAV:  14    -0.161611534239E+03    0.19137E+01   -0.36358E+00 13912   0.774E+00    0.610E+00
DAV:  15    -0.161221168017E+03    0.39037E+00   -0.18435E+00 13928   0.889E+00    0.401E+00
DAV:  16    -0.161257902342E+03   -0.36734E-01   -0.20170E+00 14400   0.126E+01    0.384E+00
DAV:  17    -0.161195761676E+03    0.62141E-01   -0.40171E-01 14664   0.596E+00    0.343E+00
DAV:  18    -0.160992792174E+03    0.20297E+00   -0.27902E-01 14272   0.376E+00    0.199E+00
DAV:  19    -0.160948671221E+03    0.44121E-01   -0.39500E-01 13160   0.420E+00    0.790E-01
DAV:  20    -0.160985843189E+03   -0.37172E-01   -0.20596E-01 13080   0.390E+00    0.100E+00
DAV:  21    -0.160968936346E+03    0.16907E-01   -0.31245E-01 13392   0.368E+00    0.953E-01
DAV:  22    -0.160969457276E+03   -0.52093E-03   -0.15865E-01 13880   0.257E+00    0.580E-01
DAV:  23    -0.160967747685E+03    0.17096E-02   -0.23185E-02 13696   0.146E+00    0.503E-01
DAV:  24    -0.160957587523E+03    0.10160E-01   -0.39156E-02 13872   0.141E+00    0.288E-01
DAV:  25    -0.160958176219E+03   -0.58870E-03   -0.66830E-03 14360   0.711E-01    0.273E-01
DAV:  26    -0.160958094155E+03    0.82064E-04   -0.90582E-04 15056   0.252E-01    0.270E-01
DAV:  27    -0.160958125758E+03   -0.31603E-04   -0.30565E-04 11856   0.125E-01    0.266E-01
DAV:  28    -0.160957493007E+03    0.63275E-03   -0.30734E-03 13952   0.429E-01    0.157E-01
DAV:  29    -0.160957475845E+03    0.17162E-04   -0.24548E-03 13536   0.522E-01    0.100E-01
DAV:  30    -0.160957537188E+03   -0.61343E-04   -0.98509E-04 13800   0.276E-01    0.918E-02
DAV:  31    -0.160957582633E+03   -0.45445E-04   -0.56977E-04 13928   0.180E-01    0.955E-02
DAV:  32    -0.160957618129E+03   -0.35496E-04   -0.26492E-04 13892   0.110E-01    0.969E-02
DAV:  33    -0.160957605336E+03    0.12794E-04   -0.10898E-04  9336   0.938E-02    0.897E-02
DAV:  34    -0.160957560828E+03    0.44507E-04   -0.18988E-04 12524   0.214E-01    0.541E-02
DAV:  35    -0.160957530267E+03    0.30561E-04   -0.25582E-04 13880   0.145E-01    0.288E-02
DAV:  36    -0.160957514110E+03    0.16157E-04   -0.53343E-05 11084   0.809E-02    0.196E-02
DAV:  37    -0.160957509622E+03    0.44878E-05   -0.20782E-05  9000   0.373E-02    0.184E-02
DAV:  38    -0.160957505967E+03    0.36555E-05   -0.28936E-05  9644   0.514E-02    0.861E-03
DAV:  39    -0.160957513282E+03   -0.73148E-05   -0.14564E-05  6864   0.633E-02    0.185E-02
DAV:  40    -0.160957512604E+03    0.67795E-06   -0.14243E-05  7956   0.314E-02
   1 F= -.16095751E+03 E0= -.16092146E+03  d E =-.720977E-01

BaTi12Zn6, as DFT relaxed it:
C2/m; a 5.988, b 5.988, c 39.077, α 90.0, β 94.3, γ 90.0
Ba 4i 0.279 0.000 0.550
Ti 8j 0.705 0.250 0.908
Ti 8j 0.662 0.250 0.819
Ti 4i 0.388 0.000 0.772
Ti 4i 0.345 0.000 0.683
Ti 8j 0.572 0.250 0.636
Ti 4i 0.522 0.000 0.045
Ti 4i 0.888 0.000 0.772
Ti 4i 0.845 0.000 0.683
Ti 4i 0.022 0.000 0.045
Zn 4i 0.433 0.000 0.864
Zn 8j 0.617 0.250 0.728
Zn 4i 0.200 0.000 0.408
Zn 4e 0.250 0.750 0.000
Zn 4i 0.933 0.000 0.864
Ba has 16 neighbours at 3.41–4.93 Å; Ti has 10 or 12 neighbours at 2.73–2.99 Å; Zn has 8 neighbours at 2.73–3.41 Å.

The relaxation of BaTi12Zn6 on the coarser k-mesh, printed by the script:
step   energy/eV  volume/Å³  force/(eV/Å)  pressure/GPa  cycles
   1  -519.09084    706.883        0.2389        -2.218      33
   2  -519.11284    692.837        0.2046        -0.966      19
   3   -519.2138    694.374        0.1505        -0.475      20
   4  -519.25476    696.521        0.0459        -0.161      20
   5  -519.27603    699.242        0.0668         0.192      20
   6  -519.27921    698.562         0.013         0.138      16

VASP's OSZICAR for BaTi12Zn6, on the final 8×8×1 k-mesh:
       N       E                     dE             d eps       ncg     rms          rms(c)
DAV:   1    -0.525785492817E+03   -0.52579E+03   -0.28189E+01 18256   0.350E+01    0.109E+01
DAV:   2    -0.548461200556E+03   -0.22676E+02   -0.66444E+01 20464   0.439E+01    0.388E+01
DAV:   3    -0.518718521656E+03    0.29743E+02   -0.59235E+01 21216   0.385E+01    0.904E+00
DAV:   4    -0.519803129004E+03   -0.10846E+01   -0.10892E+01 20800   0.166E+01    0.555E+00
DAV:   5    -0.519423649055E+03    0.37948E+00   -0.20996E+00 19712   0.909E+00    0.267E+00
DAV:   6    -0.519465015591E+03   -0.41367E-01   -0.40117E-01 20032   0.287E+00    0.241E+00
DAV:   7    -0.519410095060E+03    0.54921E-01   -0.18156E-01 20016   0.227E+00    0.196E+00
DAV:   8    -0.519356833703E+03    0.53261E-01   -0.21170E-01 19328   0.245E+00    0.105E+00
DAV:   9    -0.519346895338E+03    0.99384E-02   -0.19861E-01 20384   0.247E+00    0.448E-01
DAV:  10    -0.519351418827E+03   -0.45235E-02   -0.56316E-02 21176   0.139E+00    0.357E-01
DAV:  11    -0.519351558562E+03   -0.13974E-03   -0.26096E-02 20880   0.822E-01    0.181E-01
DAV:  12    -0.519353334753E+03   -0.17762E-02   -0.15775E-02 19904   0.673E-01    0.166E-01
DAV:  13    -0.519353571258E+03   -0.23650E-03   -0.78247E-03 19712   0.418E-01    0.733E-02
DAV:  14    -0.519354034506E+03   -0.46325E-03   -0.46873E-03 19032   0.245E-01    0.522E-02
DAV:  15    -0.519354278132E+03   -0.24363E-03   -0.29137E-03 17944   0.198E-01    0.350E-02
DAV:  16    -0.519354447811E+03   -0.16968E-03   -0.18629E-03 14544   0.103E-01    0.146E-02
DAV:  17    -0.519354569285E+03   -0.12147E-03   -0.12239E-03 11576   0.766E-02    0.111E-02
DAV:  18    -0.519354645083E+03   -0.75798E-04   -0.82587E-04 10472   0.575E-02    0.494E-03
DAV:  19    -0.519354699050E+03   -0.53967E-04   -0.56925E-04  9968   0.443E-02    0.335E-03
DAV:  20    -0.519354738865E+03   -0.39815E-04   -0.39874E-04  9712   0.340E-02    0.274E-03
DAV:  21    -0.519354766534E+03   -0.27669E-04   -0.28089E-04  9640   0.311E-02    0.197E-03
DAV:  22    -0.519354786184E+03   -0.19650E-04   -0.19727E-04  9560   0.253E-02    0.110E-03
DAV:  23    -0.519354800223E+03   -0.14039E-04   -0.14016E-04  9512   0.215E-02    0.878E-04
DAV:  24    -0.519354809931E+03   -0.97076E-05   -0.97772E-05  9360   0.194E-02
   1 F= -.51935481E+03 E0= -.51926988E+03  d E =-.169854E+00

BaTi6Zn4, as DFT relaxed it:
P4mm; a 4.229, b 4.229, c 24.428, α 90.0, β 90.0, γ 90.0
Ba 1b 0.500 0.500 0.434
Ba 1a 0.000 0.000 0.593
Ti 2c 0.000 0.500 0.002
Ti 1a 0.000 0.000 0.077
Ti 1a 0.000 0.000 0.219
Ti 2c 0.500 0.000 0.294
Ti 1b 0.500 0.500 0.784
Ti 2c 0.500 0.000 0.859
Ti 1b 0.500 0.500 0.077
Ti 1b 0.500 0.500 0.219
Ti 1a 0.000 0.000 0.784
Zn 1a 0.000 0.000 0.930
Zn 2c 0.000 0.500 0.148
Zn 1b 0.500 0.500 0.656
Zn 2c 0.500 0.000 0.711
Zn 1b 0.500 0.500 0.930
Zn 1a 0.000 0.000 0.366
Ba has 16 neighbours at 3.36–4.90 Å; Ti has 10 or 12 neighbours at 2.73–2.99 Å; Zn has 8 or 9 neighbours at 2.51–3.58 Å.

The relaxation of BaTi6Zn4 on the coarser k-mesh, printed by the script:
step   energy/eV  volume/Å³  force/(eV/Å)  pressure/GPa  cycles
   1   -304.2941    435.364        0.2663         -2.05      42
   2  -304.31228    426.706        0.2473         -1.25      24
   3  -304.37256    428.187        0.0881         -0.52      21
   4   -304.3988      431.4        0.0468        -0.123      23
   5  -304.40795    435.228        0.0603         0.046      23
   6  -304.40958    435.197        0.0151         0.261      17
   7   -304.4099    436.869        0.0236           0.1      20

VASP's OSZICAR for BaTi6Zn4, on the final 8×8×2 k-mesh:
DAV:  35    -0.305083810165E+03   -0.29772E+00   -0.35937E-01 18152   0.262E+00    0.477E+00
DAV:  36    -0.305012575044E+03    0.71235E-01   -0.89558E-02 17200   0.194E+00    0.472E+00
DAV:  37    -0.304770843782E+03    0.24173E+00   -0.20920E-01 17736   0.252E+00    0.421E+00
DAV:  38    -0.304795858257E+03   -0.25014E-01   -0.76812E-02 17024   0.164E+00    0.428E+00
DAV:  39    -0.304809954370E+03   -0.14096E-01   -0.13052E-02 18288   0.738E-01    0.433E+00
DAV:  40    -0.304781866838E+03    0.28088E-01   -0.66400E-03 17448   0.487E-01    0.426E+00
DAV:  41    -0.304789891934E+03   -0.80251E-02   -0.23148E-03 18144   0.304E-01    0.424E+00
DAV:  42    -0.304774585534E+03    0.15306E-01   -0.36037E-03 16232   0.421E-01    0.415E+00
DAV:  43    -0.304994620231E+03   -0.22003E+00   -0.42754E-01 17224   0.463E+00    0.429E+00
DAV:  44    -0.304872462704E+03    0.12216E+00   -0.22976E-01 16560   0.366E+00    0.432E+00
DAV:  45    -0.305029100179E+03   -0.15664E+00   -0.12712E-01 17952   0.271E+00    0.509E+00
DAV:  46    -0.305074132625E+03   -0.45032E-01   -0.11676E-01 17232   0.270E+00    0.567E+00
DAV:  47    -0.313483948960E+03   -0.84098E+01   -0.13767E+01 16088   0.152E+01    0.222E+01
DAV:  48    -0.312391296709E+03    0.10927E+01   -0.45666E+00 17920   0.985E+00    0.249E+01
DAV:  49    -0.313050288517E+03   -0.65899E+00   -0.15846E+00 18120   0.535E+00    0.266E+01
DAV:  50    -0.309701576056E+03    0.33487E+01   -0.21489E+00 16752   0.569E+00    0.243E+01
DAV:  51    -0.308495163713E+03    0.12064E+01   -0.13582E+00 18032   0.593E+00    0.222E+01
DAV:  52    -0.309809934636E+03   -0.13148E+01   -0.55532E-01 17400   0.459E+00    0.238E+01
DAV:  53    -0.308909257603E+03    0.90068E+00   -0.38592E-01 17984   0.416E+00    0.221E+01
DAV:  54    -0.308968595483E+03   -0.59338E-01   -0.13916E-01 17280   0.315E+00    0.216E+01
DAV:  55    -0.309439031304E+03   -0.47044E+00   -0.12425E-01 17272   0.204E+00    0.221E+01
DAV:  56    -0.308813654260E+03    0.62538E+00   -0.12180E-01 18312   0.193E+00    0.207E+01
DAV:  57    -0.307988503832E+03    0.82515E+00   -0.36880E+00 16384   0.134E+01    0.205E+01
DAV:  58    -0.306167377365E+03    0.18211E+01   -0.24471E+00 17976   0.706E+00    0.136E+01
DAV:  59    -0.305593446034E+03    0.57393E+00   -0.96393E-01 17472   0.528E+00    0.103E+01
DAV:  60    -0.304519929455E+03    0.10735E+01   -0.20915E+00 17216   0.719E+00    0.437E+00
DAV:  61    -0.304501011435E+03    0.18918E-01   -0.80894E-01 17456   0.436E+00    0.265E+00
DAV:  62    -0.304494218215E+03    0.67932E-02   -0.13945E+00 16752   0.641E+00    0.152E+00
DAV:  63    -0.304603963874E+03   -0.10975E+00   -0.53156E-01 17880   0.331E+00    0.226E+00
DAV:  64    -0.304617376118E+03   -0.13412E-01   -0.14110E-01 17888   0.156E+00    0.246E+00
DAV:  65    -0.304611704318E+03    0.56718E-02   -0.54955E-02 17848   0.129E+00    0.252E+00
DAV:  66    -0.304584173675E+03    0.27531E-01   -0.18309E-02 18576   0.769E-01    0.240E+00
DAV:  67    -0.304494636656E+03    0.89537E-01   -0.45246E-02 17344   0.171E+00    0.170E+00
DAV:  68    -0.304480914011E+03    0.13723E-01   -0.43243E-02 18048   0.117E+00    0.132E+00
DAV:  69    -0.304472382117E+03    0.85319E-02   -0.22318E-02 17408   0.964E-01    0.109E+00
DAV:  70    -0.304473566126E+03   -0.11840E-02   -0.21045E-02 18032   0.756E-01    0.944E-01
DAV:  71    -0.304470458481E+03    0.31076E-02   -0.89567E-03 17272   0.539E-01    0.818E-01
DAV:  72    -0.304456658394E+03    0.13800E-01   -0.21278E-02 17648   0.114E+00    0.489E-01
DAV:  73    -0.304455839269E+03    0.81912E-03   -0.63102E-03 17482   0.695E-01    0.409E-01
DAV:  74    -0.304451400598E+03    0.44387E-02   -0.68587E-03 17688   0.565E-01    0.249E-01
DAV:  75    -0.304451393588E+03    0.70101E-05   -0.72683E-03 17664   0.445E-01    0.210E-01
DAV:  76    -0.304451711622E+03   -0.31803E-03   -0.24512E-03 16920   0.292E-01    0.239E-01
DAV:  77    -0.304452149442E+03   -0.43782E-03   -0.17873E-03 16576   0.202E-01    0.293E-01
DAV:  78    -0.304452726469E+03   -0.57703E-03   -0.12100E-03 15928   0.192E-01    0.345E-01
DAV:  79    -0.304452958812E+03   -0.23234E-03   -0.66893E-04 16712   0.124E-01    0.375E-01
DAV:  80    -0.304453082122E+03   -0.12331E-03   -0.27558E-04 12840   0.730E-02    0.389E-01
DAV:  81    -0.304453089506E+03   -0.73845E-05   -0.12800E-04 10000   0.585E-02    0.395E-01
DAV:  82    -0.304452578154E+03    0.51135E-03   -0.26425E-04 12504   0.168E-01    0.357E-01
DAV:  83    -0.304451784099E+03    0.79405E-03   -0.73290E-04 14760   0.199E-01    0.298E-01
DAV:  84    -0.304451513180E+03    0.27092E-03   -0.32323E-04 16016   0.112E-01    0.261E-01
DAV:  85    -0.304451239389E+03    0.27379E-03   -0.23534E-04 15016   0.867E-02    0.239E-01
DAV:  86    -0.304450819665E+03    0.41972E-03   -0.56663E-04 13824   0.227E-01    0.178E-01
DAV:  87    -0.304450541461E+03    0.27820E-03   -0.69274E-04 16516   0.160E-01    0.107E-01
DAV:  88    -0.304450454612E+03    0.86849E-04   -0.46182E-04 14328   0.135E-01    0.476E-02
DAV:  89    -0.304450446019E+03    0.85926E-05   -0.35770E-04 16776   0.122E-01    0.194E-02
DAV:  90    -0.304450492832E+03   -0.46813E-04   -0.20656E-04 13848   0.829E-02    0.476E-02
DAV:  91    -0.304450476824E+03    0.16008E-04   -0.61361E-05 10352   0.541E-02    0.420E-02
DAV:  92    -0.304450451721E+03    0.25103E-04   -0.33175E-05 10136   0.486E-02    0.233E-02
DAV:  93    -0.304450446748E+03    0.49728E-05   -0.19062E-05  9104   0.337E-02
   1 F= -.30445045E+03 E0= -.30440846E+03  d E =-.839765E-01

Ba2Zn, as DFT relaxed it:
I4/mmm; a 4.111, b 4.111, c 15.111, α 90.0, β 90.0, γ 90.0
Ba 4e 0.000 0.000 0.625
Zn 2a 0.000 0.000 0.000
Ba has 9 neighbours at 3.47–4.11 Å; Zn has 8 neighbours at 3.47 Å.

The relaxation of Ba2Zn on the coarser k-mesh, printed by the script:
step  energy/eV  volume/Å³  force/(eV/Å)  pressure/GPa  cycles
   1  -63.62233    128.677        0.1302        -0.226       8
   2  -63.62083    126.121        0.1414         0.098      11
   3  -63.63036    127.698        0.0059         0.021      11

VASP's OSZICAR for Ba2Zn, on the final 8×8×5 k-mesh:
       N       E                     dE             d eps       ncg     rms          rms(c)
DAV:   1    -0.636435688363E+02   -0.63644E+02   -0.96939E-01  7834   0.779E+00    0.769E-01
DAV:   2    -0.636439076222E+02   -0.33879E-03   -0.10523E-01  9534   0.550E+00    0.520E-01
DAV:   3    -0.636437264549E+02    0.18117E-03   -0.78890E-03  9548   0.138E+00    0.326E-01
DAV:   4    -0.636440564159E+02   -0.32996E-03   -0.27179E-03  9636   0.376E-01    0.101E-01
DAV:   5    -0.636440287984E+02    0.27618E-04   -0.21971E-04  9574   0.144E-01    0.319E-02
DAV:   6    -0.636440620461E+02   -0.33248E-04   -0.61323E-05  8362   0.455E-02    0.212E-02
DAV:   7    -0.636440684065E+02   -0.63604E-05   -0.89042E-06  9212   0.267E-02    0.579E-03
DAV:   8    -0.636440684626E+02   -0.56081E-07   -0.31740E-06  8810   0.105E-02
   1 F= -.63644068E+02 E0= -.63636811E+02  d E =-.145152E-01

BaZn, as DFT relaxed it:
Pm-3m; a 4.061, b 4.061, c 4.061, α 90.0, β 90.0, γ 90.0
Ba 1a 0.000 0.000 0.000
Zn 1b 0.500 0.500 0.500
Ba has 14 neighbours at 3.52–4.06 Å; Zn has 8 neighbours at 3.52 Å.

The relaxation of BaZn on the coarser k-mesh, printed by the script:
step  energy/eV  volume/Å³  force/(eV/Å)  pressure/GPa  cycles
   1  -36.16591     67.387             0        -0.116       7
   2   -36.1649     66.048             0         0.388      11
   3  -36.16603     66.995             0          0.02      11

VASP's OSZICAR for BaZn, on the final 8×8×8 k-mesh:
       N       E                     dE             d eps       ncg     rms          rms(c)
DAV:   1    -0.361528609532E+02   -0.36153E+02   -0.47556E-01  2848   0.425E+00    0.482E-01
DAV:   2    -0.361561177170E+02   -0.32568E-02   -0.14929E-02  3376   0.117E+00    0.334E-01
DAV:   3    -0.361567315515E+02   -0.61383E-03   -0.12290E-03  3072   0.393E-01    0.108E-01
DAV:   4    -0.361568904649E+02   -0.15891E-03   -0.32720E-04  2928   0.227E-01    0.279E-02
DAV:   5    -0.361568888010E+02    0.16639E-05   -0.16733E-05  3488   0.274E-02    0.108E-02
DAV:   6    -0.361568937675E+02   -0.49666E-05   -0.12595E-05  3008   0.228E-02    0.425E-03
DAV:   7    -0.361568937446E+02    0.22979E-07   -0.10587E-06  3040   0.499E-03
   1 F= -.36156894E+02 E0= -.36153370E+02  d E =-.704802E-02

Ti3Zn2, as DFT relaxed it:
I4/mmm; a 2.966, b 2.966, c 17.736, α 90.0, β 90.0, γ 90.0
Ti 4e 0.500 0.500 0.802
Ti 2b 0.500 0.500 0.000
Zn 4e 0.500 0.500 0.598
Ti has 12 or 14 neighbours at 2.72–3.51 Å; Zn has 8 neighbours at 2.72–2.75 Å.

The relaxation of Ti3Zn2 on the coarser k-mesh, printed by the script:
step  energy/eV  volume/Å³  force/(eV/Å)  pressure/GPa  cycles
   1  -62.71058     78.776        0.0969         -1.31      17
   2   -62.7214     78.082        0.0486         -0.06      11
   3  -62.72165     78.003        0.0084         0.056      11

VASP's OSZICAR for Ti3Zn2, on the final 11×11×4 k-mesh:
       N       E                     dE             d eps       ncg     rms          rms(c)
DAV:   1    -0.669207123182E+02   -0.66921E+02   -0.26015E+01 20056   0.439E+01    0.117E+01
DAV:   2    -0.975190783186E+02   -0.30598E+02   -0.58011E+01 21240   0.798E+01    0.440E+01
DAV:   3    -0.615786450454E+02    0.35940E+02   -0.15280E+02 22360   0.123E+02    0.547E+00
DAV:   4    -0.629530146973E+02   -0.13744E+01   -0.46021E+00 22528   0.243E+01    0.329E+00
DAV:   5    -0.627910319920E+02    0.16198E+00   -0.64141E-01 21792   0.951E+00    0.178E+00
DAV:   6    -0.627360721796E+02    0.54960E-01   -0.21831E-01 21928   0.521E+00    0.546E-01
DAV:   7    -0.627409077847E+02   -0.48356E-02   -0.16062E-02 21416   0.189E+00    0.546E-01
DAV:   8    -0.627392204628E+02    0.16873E-02   -0.11095E-02 21280   0.102E+00    0.282E-01
DAV:   9    -0.627377306988E+02    0.14898E-02   -0.78629E-03 21360   0.103E+00    0.388E-02
DAV:  10    -0.627378295973E+02   -0.98898E-04   -0.83531E-04 23421   0.342E-01    0.123E-02
DAV:  11    -0.627378315297E+02   -0.19324E-05   -0.39492E-05 21408   0.934E-02    0.476E-03
DAV:  12    -0.627378322062E+02   -0.67653E-06   -0.27137E-06 13698   0.267E-02
   1 F= -.62737832E+02 E0= -.62728483E+02  d E =-.186974E-01

Ba5Zn3, as DFT relaxed it:
P4/mmm; a 4.088, b 4.088, c 19.541, α 90.0, β 90.0, γ 90.0
Ba 1a 0.000 0.000 0.000
Ba 2g 0.000 0.000 0.204
Ba 2h 0.500 0.500 0.401
Zn 1b 0.000 0.000 0.500
Zn 2h 0.500 0.500 0.110
Ba has 9 or 14 neighbours at 3.43–4.09 Å; Zn has 8 neighbours at 3.43–3.60 Å.

The relaxation of Ba5Zn3 on the coarser k-mesh, printed by the script:
step   energy/eV  volume/Å³  force/(eV/Å)  pressure/GPa  cycles
   1  -163.24191    328.726        0.1112        -0.225      14
   2  -163.23924    322.194        0.1165         0.068      12
   3  -163.27214    326.516         0.018         0.004      12

VASP's OSZICAR for Ba5Zn3, on the final 8×8×2 k-mesh:
       N       E                     dE             d eps       ncg     rms          rms(c)
DAV:   1    -0.163632098267E+03   -0.16363E+03   -0.47430E+00  4968   0.163E+01    0.219E+00
DAV:   2    -0.164532771231E+03   -0.90067E+00   -0.14483E+01  5224   0.140E+01    0.308E+00
DAV:   3    -0.163345506966E+03    0.11873E+01   -0.10128E+01  5184   0.439E+00    0.853E-01
DAV:   4    -0.163411004525E+03   -0.65498E-01   -0.26782E-01  5192   0.312E+00    0.513E-01
DAV:   5    -0.163411275367E+03   -0.27084E-03   -0.42660E-02  5584   0.886E-01    0.120E-01
DAV:   6    -0.163411442426E+03   -0.16706E-03   -0.37641E-03  5376   0.427E-01    0.708E-02
DAV:   7    -0.163411571449E+03   -0.12902E-03   -0.61070E-04  5536   0.184E-01    0.330E-02
DAV:   8    -0.163411599289E+03   -0.27840E-04   -0.91247E-05  5632   0.915E-02    0.115E-02
DAV:   9    -0.163411599988E+03   -0.69821E-06   -0.89040E-06  4096   0.346E-02
   1 F= -.16341160E+03 E0= -.16339172E+03  d E =-.397631E-01

BaZn2, as DFT relaxed it:
C2/c; a 9.471, b 7.467, c 4.998, α 90.0, β 121.7, γ 90.0
Ba 4e 0.000 0.683 0.250
Zn 8f 0.334 0.595 0.084
Ba has 12 neighbours at 3.28–4.15 Å; Zn has 8 neighbours at 2.68–3.73 Å.

The relaxation of BaZn2 on the coarser k-mesh, printed by the script:
step  energy/eV  volume/Å³  force/(eV/Å)  pressure/GPa  cycles
   1  -89.86204    153.478        0.0821        -0.413      10
   2  -89.86728    150.427        0.0852          0.21      14
   3  -89.87523    150.168        0.0231         0.218      11
   4    -89.877    150.625        0.0314         0.028      12
   5  -89.87658    150.963        0.0165        -0.011      11
   6  -89.87853    150.758        0.0061         0.005      12
   7  -89.89163    150.758        0.0802         0.028      10
   8  -89.88825    147.761        0.0867         0.764      10
   9  -89.90808    150.205        0.0248          0.03      10
  10  -89.90989    149.972        0.0138         0.186      12
  11   -89.9106    150.296        0.0026         0.146      13

VASP's OSZICAR for BaZn2, on the final 8×6×6 k-mesh:
       N       E                     dE             d eps       ncg     rms          rms(c)
DAV:   1    -0.900644286978E+02   -0.90064E+02   -0.31050E+00 13152   0.268E+01    0.204E+00
DAV:   2    -0.899240970399E+02    0.14033E+00   -0.12316E+00 12856   0.261E+01    0.651E-01
DAV:   3    -0.899180196205E+02    0.60774E-02   -0.74602E-02 12832   0.623E+00    0.359E-01
DAV:   4    -0.899183080590E+02   -0.28844E-03   -0.93008E-03 16352   0.981E-01    0.923E-02
DAV:   5    -0.899183847663E+02   -0.76707E-04   -0.68348E-04 15168   0.302E-01    0.430E-02
DAV:   6    -0.899184041929E+02   -0.19427E-04   -0.72219E-05 14096   0.112E-01    0.223E-02
DAV:   7    -0.899184172296E+02   -0.13037E-04   -0.13843E-05 11144   0.366E-02    0.665E-03
DAV:   8    -0.899184230089E+02   -0.57792E-05   -0.20773E-06  6736   0.358E-02    0.201E-03
DAV:   9    -0.899184258678E+02   -0.28590E-05   -0.88802E-07  6408   0.182E-02    0.113E-03
DAV:  10    -0.899184251783E+02    0.68954E-06   -0.61205E-07  6408   0.159E-02
   1 F= -.89918425E+02 E0= -.89910386E+02  d E =-.160785E-01

The lowest states of the two searches for Ti3Zn, in the potential:
group   atoms  Å³/atom  meV/atom
P4/mmm     12    16.64       0.0
P4/mmm     12    16.64       0.0
P4/nmm      8    16.65       0.8
P4mm       12    16.63       1.7
P4mm       12    16.63       1.7
P4/mmm      4    16.60       2.7
P4/mmm      4    16.61       2.7
P4/mmm     12    16.57       6.2
P4/mmm     12    16.57       6.2
Imma       24    16.57       6.5
Cm         24    16.63       6.6
P4mm       24    16.63       6.9

The lowest of them:
P4/mmm; a 2.976, b 2.976, c 22.547, α 90.0, β 90.0, γ 90.0
Ti 2h 0.500 0.500 0.090
Ti 2g 0.000 0.000 0.336
Ti 2h 0.500 0.500 0.580
Ti 2g 0.000 0.000 0.823
Ti 1a 0.000 0.000 0.000
Zn 2h 0.500 0.500 0.256
Zn 1b 0.000 0.000 0.500
Ti has 12 neighbours at 2.76–2.98 Å; Zn has 8 neighbours at 2.76–2.77 Å.

The lowest states of the two searches for BaZn, in the potential:
group    atoms  Å³/atom  meV/atom
Pm-3m        2    33.16       0.0
Pm-3m        2    33.16       0.0
P63/mmc      8    33.69      13.9
P63/mmc      8    33.68      13.9
R-3m         4    38.10      14.2
R-3m         4    38.10      14.2
Cmcm         4    34.44      17.0
Cmcm         4    34.45      17.0
Imma        20    32.92      17.1
Imma        20    32.92      17.1
Pnma         8    34.45      17.7
Pnma         8    34.46      17.7

The lowest of them:
Pm-3m; a 4.048, b 4.048, c 4.048, α 90.0, β 90.0, γ 90.0
Ba 1a 0.000 0.000 0.000
Zn 1b 0.500 0.500 0.500
Ba has 14 neighbours at 3.51–4.05 Å; Zn has 8 neighbours at 3.51 Å.

The lowest states of the two searches for Ba2Zn, in the potential:
group   atoms  Å³/atom  meV/atom
I4/mmm      3    41.74       0.0
I4/mmm      3    41.74       0.0
Pm         12    41.85      12.9
Pm         18    41.86      15.5
P4mm       18    41.87      17.0
I4mm        9    41.88      17.2
Cm         18    41.91      23.8
P4/mmm     12    41.92      24.8
Cm         27    42.49      24.9
P4mm       24    41.92      25.1
P4/mmm      6    41.92      25.3
Amm2       27    42.56      31.4

The lowest of them:
I4/mmm; a 4.123, b 4.123, c 14.735, α 90.0, β 90.0, γ 90.0
Ba 4e 0.500 0.500 0.870
Zn 2a 0.000 0.000 0.000
Ba has 13 neighbours at 3.49–4.59 Å; Zn has 8 neighbours at 3.49 Å.

The lowest states of the two searches for BaTi12Zn5, in the potential:
group   atoms  Å³/atom  meV/atom
I4/mmm     36    19.17       0.0
P21/m      36    19.17       0.0
Pm         36    18.96       9.4
P1         36    18.93      10.3
Pm         36    18.89      13.8
Pm         36    18.91      15.4
P1         36    18.81      16.4
Pm         36    19.02      16.8
Cm         36    19.00      17.2
I4mm       36    18.98      17.9
I4mm       36    18.99      19.6
P1         36    18.99      20.0

The lowest of them:
Imm2; a 4.186, b 78.765, c 4.186, α 90.0, β 90.0, γ 90.0
Ba 4d 0.500 0.773 0.501
Ti 4d 0.000 0.547 0.500
Ti 4d 0.000 0.593 0.500
Ti 4d 0.500 0.523 0.500
Ti 4d 0.500 0.618 0.500
Ti 4d 0.000 0.688 0.499
Ti 4d 0.500 0.664 0.499
Ti 4d 0.500 0.547 0.000
Ti 4d 0.500 0.593 0.000
Ti 4d 0.000 0.523 0.000
Ti 4d 0.000 0.618 0.000
Ti 4d 0.500 0.688 0.999
Ti 4d 0.000 0.664 0.999
Zn 4d 0.000 0.641 0.499
Zn 4d 0.500 0.570 0.500
Zn 2b 0.000 0.500 0.500
Zn 4d 0.500 0.641 0.999
Zn 4d 0.000 0.570 0.000
Zn 2a 0.500 0.500 0.000
Ba has 12 neighbours at 3.73–4.69 Å; Ti has 10 or 12 neighbours at 2.76–3.74 Å; Zn has 8 neighbours at 2.76–2.78 Å.

The lowest states of the two searches for BaTi12Zn6, in the potential:
group  atoms  Å³/atom  meV/atom
C2/m      38    18.60       0.0
Imm2      38    18.49      14.6
I4mm      38    18.53      14.7
Amm2      38    18.89      17.9
P1        38    18.52      19.4
Cm        38    18.46      19.5
P1        38    18.55      75.8
P1        57    18.41      77.6
Cm        19    18.50      77.9
Pm        38    18.55      80.0
Pm        38    18.31      82.2
Pm        38    18.30      83.5

The lowest of them:
C2/m; a 6.002, b 6.002, c 39.355, α 90.0, β 94.3, γ 90.0
Ba 4i 0.275 0.000 0.545
Ti 8j 0.704 0.250 0.907
Ti 8j 0.660 0.250 0.817
Ti 4i 0.386 0.000 0.769
Ti 4i 0.342 0.000 0.679
Ti 8j 0.568 0.250 0.631
Ti 4i 0.522 0.000 0.045
Ti 4i 0.886 0.000 0.769
Ti 4i 0.842 0.000 0.679
Ti 4i 0.022 0.000 0.045
Zn 4i 0.432 0.000 0.862
Zn 8j 0.614 0.250 0.724
Zn 4i 0.205 0.000 0.415
Zn 4e 0.250 0.750 0.000
Zn 4i 0.932 0.000 0.862
Ba has 16 neighbours at 3.38–4.67 Å; Ti has 10 or 12 neighbours at 2.76–3.00 Å; Zn has 8 neighbours at 2.76–3.38 Å.

The lowest states of the two searches for BaTi16Zn6, in the potential:
group  atoms  Å³/atom  meV/atom
Cm        46    17.65       0.0
Cm        23    17.54       4.3
Cm        46    17.62       6.0
P1        23    17.75       6.6
Cm        23    17.79       7.0
P1        46    17.55       7.6
Cm        46    17.69       8.5
P1        46    17.79       8.7
Cm        46    17.68       9.1
P1        46    17.84       9.3
P1        46    17.75       9.8
P1        23    17.81      10.2

The lowest of them:
Cm; a 26.582, b 2.961, c 20.735, α 90.0, β 96.0, γ 90.0
Ba 2a 0.594 0.500 0.958
Ba 2a 0.835 0.500 0.532
Ti 2a 0.935 0.000 0.796
Ti 2a 0.824 0.000 0.776
Ti 2a 0.884 0.500 0.693
Ti 2a 0.868 0.500 0.186
Ti 2a 0.940 0.000 0.112
Ti 2a 0.885 0.000 0.308
Ti 2a 0.860 0.500 0.045
Ti 2a 0.532 0.000 0.181
Ti 2a 0.603 0.500 0.119
Ti 2a 0.934 0.000 0.978
Ti 2a 0.988 0.500 0.699
Ti 2a 0.758 0.500 0.849
Ti 2a 0.961 0.000 0.246
Ti 2a 0.543 0.500 0.798
Ti 2a 0.875 0.500 0.882
Ti 2a 0.750 0.500 0.016
Ti 2a 0.709 0.500 0.318
Ti 2a 0.558 0.500 0.295
Ti 2a 0.637 0.000 0.235
Ti 2a 0.601 0.000 0.709
Ti 2a 0.665 0.500 0.629
Ti 2a 0.649 0.500 0.816
Ti 2a 0.600 0.000 0.539
Ti 2a 0.778 0.500 0.669
Ti 2a 0.821 0.500 0.378
Ti 2a 0.673 0.500 0.481
Ti 2a 0.714 0.500 0.176
Ti 2a 0.981 0.500 0.367
Ti 2a 0.712 0.000 0.740
Ti 2a 0.787 0.000 0.261
Ti 2a 0.630 0.000 0.376
Ti 2a 0.991 0.500 0.512
Zn 2a 0.987 0.500 0.894
Zn 2a 0.810 0.000 0.945
Zn 2a 0.679 0.000 0.065
Zn 2a 0.790 0.000 0.122
Zn 2a 0.515 0.000 0.049
Zn 2a 0.913 0.000 0.440
Zn 2a 0.744 0.000 0.428
Zn 2a 0.559 0.500 0.434
Zn 2a 0.939 0.000 0.596
Zn 2a 0.542 0.500 0.614
Zn 2a 0.732 0.000 0.566
Zn 2a 0.699 0.000 0.923
Ba has 11 or 13 neighbours at 2.96–3.45 Å; Ti has 9 to 13 neighbours at 2.49–3.45 Å; Zn has 8 to 10 neighbours at 2.68–3.40 Å.

The lowest states of the two searches for BaTi6Zn4, in the potential:
group  atoms  Å³/atom  meV/atom
P4mm      22    19.79       0.0
Imm2      22    19.71      20.4
Pmm2      22    19.80      22.4
Pmm2      22    19.75      22.8
Pmm2      22    19.73      22.8
P4mm      22    19.77      23.8
Imm2      22    19.72      25.1
Cm        22    19.81      26.3
Pm        22    19.82      26.3
P21/m     22    20.46      29.5
Cm        44    19.83      34.0
Pmm2      22    19.58      40.4

The lowest of them:
P4mm; a 4.279, b 4.279, c 23.775, α 90.0, β 90.0, γ 90.0
Ba 1b 0.500 0.500 0.443
Ba 1a 0.000 0.000 0.585
Ti 2c 0.000 0.500 0.001
Ti 1a 0.000 0.000 0.079
Ti 1a 0.000 0.000 0.226
Ti 2c 0.500 0.000 0.304
Ti 1b 0.500 0.500 0.777
Ti 2c 0.500 0.000 0.855
Ti 1b 0.500 0.500 0.079
Ti 1b 0.500 0.500 0.226
Ti 1a 0.000 0.000 0.778
Zn 1a 0.000 0.000 0.928
Zn 2c 0.000 0.500 0.152
Zn 1b 0.500 0.500 0.643
Zn 2c 0.500 0.000 0.702
Zn 1b 0.500 0.500 0.928
Zn 1a 0.000 0.000 0.380
Ba has 16 neighbours at 3.32–4.53 Å; Ti has 12 neighbours at 2.76–3.95 Å; Zn has 8 or 9 neighbours at 2.56–3.51 Å.

The lowest states of the two searches for BaTi4Zn4, in the potential:
group  atoms  Å³/atom  meV/atom
P-1       36    19.95       0.0
P-1       54    19.89       4.3
P1        36    19.94      13.4
P1        36    19.96      13.9
P1        36    19.96      18.5
P1        36    20.00      19.5
C2/m      27    19.43      35.2
P1        27    19.39      38.3
Cm        27    19.43      44.1
Cm        27    19.42      44.7
Cm        27    19.47      45.2
Pmc21     18    20.05      45.6

The lowest of them:
P-1; a 6.380, b 6.383, c 17.882, α 99.5, β 90.7, γ 90.1
Ba 2i 0.871 0.825 0.388
Ba 2i 0.371 0.316 0.379
Ti 2i 0.147 0.937 0.049
Ti 2i 0.591 0.940 0.062
Ti 2i 0.870 0.691 0.123
Ti 2i 0.124 0.784 0.853
Ti 2i 0.587 0.377 0.048
Ti 2i 0.135 0.387 0.044
Ti 2i 0.355 0.227 0.163
Ti 2i 0.643 0.303 0.853
Zn 2i 0.128 0.641 0.542
Zn 2i 0.088 0.968 0.231
Zn 2i 0.357 0.030 0.773
Zn 2i 0.132 0.719 0.692
Zn 2i 0.624 0.149 0.542
Zn 2i 0.648 0.528 0.231
Zn 2i 0.918 0.464 0.764
Zn 2i 0.626 0.216 0.692
Ba has 20 or 21 neighbours at 3.33–4.85 Å; Ti has 10 to 13 neighbours at 2.70–3.80 Å; Zn has 9 to 11 neighbours at 2.62–3.66 Å.

The lowest states of the two searches for BaTi2Zn2, in the potential:
group   atoms  Å³/atom  meV/atom
P21/m      20    23.59       0.0
Imm2       20    23.68       5.4
I4/mmm     20    23.84       5.5
Pm         20    23.07       5.6
Amm2       20    23.43       5.8
Amm2       20    23.37       6.6
Cmcm       10    21.06      44.9
Cmce       10    21.06      47.7
Cm         45    21.10      48.9
Fmm2       15    21.10      49.1
Pmmn       20    23.92      49.9
P1         60    23.81      51.9

The lowest of them:
P21/m; a 5.681, b 4.397, c 18.953, α 90.0, β 94.7, γ 90.0
Ba 2e 0.764 0.750 0.058
Ba 2e 0.698 0.250 0.810
Ti 2e 0.392 0.250 0.454
Ti 2e 0.135 0.750 0.503
Ti 2e 0.295 0.250 0.593
Ti 2e 0.025 0.750 0.650
Zn 2e 0.236 0.750 0.363
Zn 2e 0.174 0.250 0.729
Zn 2e 0.793 0.250 0.202
Zn 2e 0.503 0.750 0.680
Ba has 9 or 10 neighbours at 3.22–4.40 Å; Ti has 10 or 11 neighbours at 2.65–3.16 Å; Zn has 7 to 10 neighbours at 2.56–3.65 Å.

The lowest of them:
Cmcm; a 4.473, b 38.047, c 4.475, α 90.0, β 90.0, γ 90.0
Ba 4c 0.500 0.790 0.250
Ba 4c 0.500 0.633 0.250
Ti 4c 0.500 0.522 0.250
Ti 4c 0.500 0.977 0.250
Zn 4c 0.500 0.899 0.250
Zn 4c 0.500 0.936 0.750
Zn 4c 0.500 0.564 0.750
Ba has 12 or 17 neighbours at 3.39–4.47 Å; Ti has 12 or 13 neighbours at 2.73–3.16 Å; Zn has 8 or 9 neighbours at 2.64–3.44 Å.

The lowest states of the two searches for BaTiZn2, in the potential:
group  atoms  Å³/atom  meV/atom
P1        48    26.19       0.0
Pm        48    26.16       0.3
Cm        48    26.08       2.4
P1        48    26.41       6.5
Cm        48    26.40       6.6
Pm        48    26.01       7.1
Amm2      16    24.67      10.6
Amm2      16    24.95      10.9
Pm        16    24.95      11.5
Amm2      16    24.82      11.7
Amm2      16    24.80      12.2
Amm2      16    24.59      14.3

The lowest of them:
P1; a 4.376, b 7.725, c 37.186, α 90.4, β 90.0, γ 90.0
Ba 0.014 0.856 0.034
Ba 0.506 0.679 0.653
Ba 0.012 0.851 0.752
Ba 0.513 0.517 0.138
Ba 0.507 0.171 0.258
Ba 0.514 0.363 0.025
Ba 0.007 0.164 0.642
Ba 0.512 0.343 0.751
Ba 0.506 0.022 0.537
Ba 0.505 0.492 0.552
Ba 0.013 0.008 0.157
Ba 0.007 0.664 0.250
Ti 0.513 0.688 0.892
Ti 0.013 0.848 0.851
Ti 0.013 0.859 0.930
Ti 0.006 0.307 0.408
Ti 0.506 0.482 0.386
Ti 0.506 0.144 0.358
Ti 0.506 0.127 0.436
Ti 0.513 0.353 0.852
Ti 0.513 0.354 0.928
Ti 0.506 0.817 0.392
Ti 0.006 0.667 0.353
Ti 0.006 0.648 0.429
Zn 0.513 0.028 0.890
Zn 0.513 0.079 0.092
Zn 0.513 0.683 0.816
Zn 0.513 0.695 0.966
Zn 0.513 0.013 0.818
Zn 0.513 0.022 0.963
Zn 0.005 0.702 0.505
Zn 0.006 0.777 0.586
Zn 0.506 0.499 0.314
Zn 0.506 0.456 0.459
Zn 0.006 0.330 0.332
Zn 0.006 0.308 0.484
Zn 0.013 0.505 0.889
Zn 0.013 0.268 0.089
Zn 0.013 0.182 0.889
Zn 0.013 0.184 0.818
Zn 0.013 0.192 0.961
Zn 0.013 0.518 0.818
Zn 0.013 0.529 0.959
Zn 0.006 0.984 0.393
Zn 0.006 0.997 0.322
Zn 0.006 0.977 0.463
Zn 0.506 0.826 0.317
Zn 0.506 0.784 0.466
Ba has 7 to 19 neighbours at 3.20–5.16 Å; Ti has 10 to 14 neighbours at 2.54–3.88 Å; Zn has 7 to 11 neighbours at 2.49–3.78 Å.

The lowest states of the two searches for BaTi2Zn20, in the potential:
group  atoms  Å³/atom  meV/atom
Pm        46    16.30       0.0
P21/m     46    16.16       1.3
Pm        23    16.20       3.7
Pm        23    16.19       3.7
Pm        46    16.26       3.7
Pm        46    16.17       4.0
Pm        46    16.36       4.1
Pm        23    16.36       4.4
Pm        46    16.25       4.8
Pm        46    16.34       4.8
Pm        23    16.30       5.2
Pm        23    16.23       5.5

The lowest of them:
Pm; a 10.208, b 4.258, c 17.480, α 90.0, β 99.3, γ 90.0
Ba 1a 0.557 0.000 0.823
Ba 1a 0.889 0.000 0.334
Ti 1a 0.491 0.000 0.484
Ti 1b 0.442 0.500 0.072
Ti 1b 0.167 0.500 0.602
Ti 1b 0.042 0.500 0.788
Zn 1b 0.707 0.500 0.136
Zn 1b 0.366 0.500 0.222
Zn 1b 0.740 0.500 0.726
Zn 1a 0.803 0.000 0.971
Zn 1b 0.293 0.500 0.751
Zn 1a 0.558 0.000 0.187
Zn 1a 0.346 0.000 0.981
Zn 1a 0.640 0.000 0.641
Zn 1a 0.218 0.000 0.844
Zn 1a 0.861 0.000 0.126
Zn 1b 0.640 0.500 0.972
Zn 1a 0.268 0.000 0.355
Zn 1b 0.828 0.500 0.877
Zn 1a 0.313 0.000 0.125
Zn 1a 0.604 0.000 0.047
Zn 1b 0.170 0.500 0.111
Zn 1b 0.411 0.500 0.376
Zn 1b 0.919 0.500 0.038
Zn 1b 0.488 0.500 0.667
Zn 1b 0.360 0.500 0.901
Zn 1b 0.153 0.500 0.295
Zn 1b 0.904 0.500 0.490
Zn 1b 0.622 0.500 0.266
Zn 1a 0.354 0.000 0.637
Zn 1a 0.754 0.000 0.505
Zn 1a 0.116 0.000 0.207
Zn 1a 0.544 0.000 0.336
Zn 1a 0.218 0.000 0.501
Zn 1a 0.072 0.000 0.038
Zn 1b 0.921 0.500 0.639
Zn 1a 0.984 0.000 0.883
Zn 1b 0.122 0.500 0.434
Zn 1a 0.126 0.000 0.699
Zn 1a 0.002 0.000 0.555
Zn 1a 0.878 0.000 0.733
Zn 1b 0.642 0.500 0.558
Zn 1b 0.132 0.500 0.950
Zn 1b 0.364 0.500 0.520
Zn 1b 0.956 0.500 0.193
Zn 1b 0.670 0.500 0.414
Ba has 21 neighbours at 3.29–4.26 Å; Ti has 11 or 13 neighbours at 2.62–3.10 Å; Zn has 7 to 12 neighbours at 2.47–4.08 Å.
